# Powder patterns and thermal motion: TbPrHf2F14, polymorph F2

DFT here is VASP in r²SCAN+rVV10.

The nominal charges in TbPrHf2F14 are Tb +3, Pr +3, Hf +4 and F -1.

Conventional cell of ordering S18 at 300 K, from DFT's static cell and the learned potential's expansion by zero-point and thermal motion together
Polymorph F2 is an ensemble of orderings. Patterns were simulated for ordering S18 (C2, 36 atoms) and ordering S16 (P-1, 36 atoms), which stand for 72% and 28% of its weight at 300 K, each for itself and for any uncalculated orderings that are assigned to it. The drawn pattern is their sum with those weights. Each is a periodic ordering, so disorder within a crystal isn't included. The tables here are for ordering S18 alone.
| Space group | a (Å) | b | c | α (°) | β | γ |
| --- | --- | --- | --- | --- | --- | --- |
| C2 | 19.099 | 5.386 | 12.529 | 90.0 | 128.8 | 90.0 |

Its highest X-ray peaks from 2θ = 3.1° to 70°, simulated for a wavelength of 1.5406 Å and lines 0.12° wide, each given by the reflection that adds the most at its top, and how far the learned potential's own cell would shift that
| h k l | d (Å) | 2θ (°) | Peak's height (highest = 100) | Shift in 2θ (°) |
| --- | --- | --- | --- | --- |
| 1 1 −2 | 3.962 | 22.42 | 100 | −0.06 |
| 3 1 −2 | 3.913 | 22.71 | 92 | −0.01 |
| 4 0 0 | 3.721 | 23.89 | 85 | −0.25 |
| 1 1 2 | 3.192 | 27.93 | 83 | −0.21 |
| 4 0 −4 | 3.130 | 28.49 | 48 | −0.17 |
| 5 1 −2 | 3.115 | 28.63 | 67 | −0.07 |

Mean square displacements in ordering S18 at 300 K, in the learned potential (Å²)
| F | Pr | Tb | Hf |
| --- | --- | --- | --- |
| 0.0150 | 0.0057 | 0.0053 | 0.0052 |

Limits and warnings
Texture, absorption, anomalous scattering and diffuse scattering are left out.
Each ordering is periodic, so lines that come only from its order would be weaker, broader or absent in a disordered sample.
With the force constants interpolated between the supercell's own wave vectors, ordering S16 has imaginary modes down to 0.18i THz, which are left out of any sum that meets them. At q = (−1/30, 1/10, 1/10) in the conventional cell's reciprocal axes, interpolation gives 0.18i THz, and a supercell that holds that wave vector gives 0.31 THz. So that mode is an artefact of the interpolation.
For Tb in ordering S16 41% of the rms force isn't harmonic at 600 K, so that element's motion is rough from there.
No separate long-range electric term is added to the phonons, so the splitting of longitudinal from transverse optical modes is missing at Γ and rough near it.
